# Field gradients at the nuclei: BaReMo5, polymorph F1 (part 1 of 2)

BaReMo5 is treated as an alloy, with no charges.

A nucleus with a spin above 1/2 isn't spherical, so its energy depends on its direction in the gradient of the electric field at its site. That gradient is a traceless tensor, zero at a cubic site, and comes mostly from the atom's own p and d electrons close to the nucleus. It is therefore a sensitive mark of how a site is bonded. Its principal values are ordered so that |Vxx| ≤ |Vyy| ≤ |Vzz|, and it is described by Vzz and the asymmetry η = |Vxx − Vyy|/|Vzz|. The sign of Vzz means little where η is near 1.

VASP finds the tensor from the all-electron density that the PAW method rebuilds inside each atom. The structures are held as they were relaxed in r²SCAN+rVV10, and the dispersion term, which hardly touches the density, is left out here. Each run is made in r²SCAN and again in LAK, a meta-GGA of another design, and the difference is the error bar. Each functional has its own zero of total energy, so the two energies can't be compared. The bar shows how far a value hangs on the functional, and leaves out the error of the structure, vibrations and spin–orbit coupling. Like atoms' values are averaged. A gradient under 0.005×10²¹ V/m² is within the numerical noise, and gets no η or coupling.

The coupling C_Q = eQVzz/h sets the levels of H = h C_Q [3Iz² − I(I + 1) + η(Ix² − Iy²)]/(4I(2I − 1)), whose transitions in no magnetic field are the lines of quadrupole resonance. Nuclear constants, which are inputs: ⁹⁵Mo, spin 5/2, Q = -22 mb; ¹³⁷Ba, spin 3/2, Q = 236 mb; ¹⁸⁷Re, spin 5/2, Q = 1940 mb.

Orderings of polymorph F1: F1-1, P4mm, 42 atoms, standing for orderings with 65% of the polymorph's weight at 300 K; F1-345, Pmm2, 42 atoms, standing for orderings with 33% of the polymorph's weight at 300 K; F1-1470, Pmm2, 42 atoms, standing for orderings with 1% of the polymorph's weight at 300 K. Taken as metals: BaReMo5, Mo, Ba, Re.

For reference, Mo, Ba and Re are relaxed in the same way and put through the same calculation. They made up the lowest mixture of competing phases at 0 K in the learned potential of the structure search. DFT may favour another mixture, so a sample that split could hold other phases, with other spectra.

## BaReMo5, polymorph F1, ordering F1-1

Within 0.02 Å its space group is P4mm, and its cell of 42 atoms has these vectors in Å, which fix x, y and z: a₁ = (4.4244, 0.0000, 0.0000); a₂ = (0.0000, 4.4244, 0.0000); a₃ = (0.0000, 0.0000, 46.5737). Each atom's number in VASP's tables for this cell (a supercell has its own), its site and its fractional coordinates are:

```
  1 Mo1   0.50000 0.00000 0.81231
  2 Mo2   0.50000 0.00000 0.88009
  3 Mo3   0.50000 0.00000 0.74496
  4 Mo4   0.00000 0.00000 0.77950
  5 Mo5   0.50000 0.00000 0.60991
  6 Mo6   0.00000 0.00000 0.64399
  7 Mo7   0.50000 0.00000 0.67743
  8 Mo8   0.00000 0.00000 0.50900
  9 Mo9   0.50000 0.00000 0.54240
 10 Mo10  0.50000 0.00000 0.40720
 11 Mo11  0.00000 0.00000 0.44162
 12 Mo12  0.50000 0.00000 0.47468
 13 Mo13  0.00000 0.50000 0.33938
 14 Mo13  0.50000 0.00000 0.33938
 15 Mo14  0.00000 0.00000 0.37464
 16 Mo1   0.00000 0.50000 0.81231
 17 Mo15  0.50000 0.50000 0.84486
 18 Mo2   0.00000 0.50000 0.88009
 19 Mo16  0.50000 0.50000 0.71068
 20 Mo3   0.00000 0.50000 0.74496
 21 Mo17  0.50000 0.50000 0.77797
 22 Mo5   0.00000 0.50000 0.60991
 23 Mo18  0.50000 0.50000 0.64333
 24 Mo7   0.00000 0.50000 0.67743
 25 Mo19  0.50000 0.50000 0.50792
 26 Mo9   0.00000 0.50000 0.54240
 27 Mo20  0.50000 0.50000 0.57570
 28 Mo10  0.00000 0.50000 0.40720
 29 Mo21  0.50000 0.50000 0.44005
 30 Mo12  0.00000 0.50000 0.47468
 31 Ba1   0.50000 0.50000 0.00573
 32 Ba2   0.50000 0.50000 0.14482
 33 Ba3   0.50000 0.50000 0.27782
 34 Ba4   0.00000 0.00000 0.94163
 35 Ba5   0.00000 0.00000 0.07459
 36 Ba6   0.00000 0.00000 0.21369
 37 Re1   0.00000 0.00000 0.84796
 38 Re2   0.00000 0.00000 0.71160
 39 Re3   0.00000 0.00000 0.57646
 40 Re4   0.00000 0.00000 0.31211
 41 Re5   0.50000 0.50000 0.90738
 42 Re6   0.50000 0.50000 0.37138
```

| Site | Atoms in the cell | Neighbours (within 1.2 times either atom's nearest, as they are or scaled by covalent radii, with no atom but hydrogen between; a cation among anions lists only those) |
| --- | --- | --- |
| Mo1 | 2 | 6 Mo at 2.68–2.73 Å; 2 Re at 2.77 Å; 6 Mo at 3.13–3.16 Å |
| Mo2 | 2 | 4 Re at 2.55–2.67 Å; 2 Mo at 2.75 Å; 1 Mo at 3.16 Å; 2 Ba at 3.62 Å |
| Mo3 | 2 | 6 Mo at 2.69–2.74 Å; 2 Re at 2.70 Å; 6 Mo at 3.13–3.15 Å |
| Mo4 | 1 | 8 Mo at 2.69–2.74 Å; 4 Mo at 3.13 Å; 2 Re at 3.16–3.19 Å |
| Mo5 | 2 | 6 Mo at 2.70–2.73 Å; 2 Re at 2.71 Å; 6 Mo at 3.13–3.14 Å |
| Mo6 | 1 | 8 Mo at 2.71–2.72 Å; 4 Mo at 3.13 Å; 2 Re at 3.14 Å |
| Mo7 | 2 | 6 Mo at 2.70–2.72 Å; 2 Re at 2.73 Å; 6 Mo at 3.13–3.15 Å |
| Mo8 | 1 | 8 Mo at 2.70–2.73 Å; 5 Mo at 3.13–3.14 Å; 1 Re at 3.14 Å |
| Mo9 | 2 | 6 Mo at 2.70–2.73 Å; 2 Re at 2.72 Å; 6 Mo at 3.13–3.15 Å |
| Mo10 | 2 | 6 Mo at 2.68–2.73 Å; 2 Re at 2.77 Å; 6 Mo at 3.13–3.16 Å |
| Mo11 | 1 | 8 Mo at 2.70–2.73 Å; 6 Mo at 3.12–3.14 Å |
| Mo12 | 2 | 8 Mo at 2.70–2.74 Å; 6 Mo at 3.13–3.15 Å |
| Mo13 | 2 | 4 Re at 2.55–2.67 Å; 2 Mo at 2.76 Å; 1 Mo at 3.16 Å; 2 Ba at 3.62 Å |
| Mo14 | 1 | 8 Mo at 2.68–2.76 Å; 5 Re at 2.91–3.13 Å; 1 Mo at 3.12 Å |
| Mo15 | 1 | 8 Mo at 2.68–2.75 Å; 5 Re at 2.91–3.13 Å; 1 Mo at 3.12 Å |
| Mo16 | 1 | 8 Mo at 2.70–2.73 Å; 4 Re at 3.13 Å; 2 Mo at 3.13 Å |
| Mo17 | 1 | 8 Mo at 2.69–2.73 Å; 6 Mo at 3.12–3.13 Å |
| Mo18 | 1 | 8 Mo at 2.70–2.72 Å; 6 Mo at 3.13–3.15 Å |
| Mo19 | 1 | 8 Mo at 2.70–2.73 Å; 6 Mo at 3.13–3.16 Å |
| Mo20 | 1 | 8 Mo at 2.70–2.73 Å; 4 Re at 3.13 Å; 2 Mo at 3.15–3.16 Å |
| Mo21 | 1 | 8 Mo at 2.69–2.74 Å; 5 Mo at 3.13–3.16 Å; 1 Re at 3.20 Å |
| Ba1 | 1 | 12 Ba at 4.32–4.48 Å; 1 Re at 4.58 Å |
| Ba2 | 1 | 12 Ba at 4.42–4.53 Å |
| Ba3 | 1 | 4 Re at 3.51 Å; 4 Mo at 3.62 Å; 8 Ba at 4.33–4.42 Å |
| Ba4 | 1 | 4 Re at 3.51 Å; 4 Mo at 3.62 Å; 8 Ba at 4.32–4.42 Å |
| Ba5 | 1 | 12 Ba at 4.42–4.53 Å |
| Ba6 | 1 | 12 Ba at 4.33–4.48 Å; 1 Re at 4.58 Å |
| Re1 | 1 | 8 Mo at 2.67–2.77 Å; 5 Mo at 3.13–3.19 Å |
| Re2 | 1 | 8 Mo at 2.70–2.73 Å; 6 Mo at 3.13–3.16 Å |
| Re3 | 1 | 8 Mo at 2.71–2.72 Å; 6 Mo at 3.13–3.14 Å |
| Re4 | 1 | 4 Mo at 2.55 Å; 1 Mo at 2.91 Å; 4 Ba at 3.51 Å; 1 Ba at 4.58 Å |
| Re5 | 1 | 4 Mo at 2.55 Å; 1 Mo at 2.91 Å; 4 Ba at 3.51 Å; 1 Ba at 4.58 Å |
| Re6 | 1 | 8 Mo at 2.67–2.77 Å; 5 Mo at 3.13–3.20 Å |

The main run is in r²SCAN, on a 9×9×1 mesh of k-points. Its settings, its last cycles and its gradients are:

```
ENCUT = 600
LASPH = True
EDIFF = 8.4e-06
ISMEAR = 0
SIGMA = 0.1
METAGGA = R2SCAN
LEFG = True

       N       E                     dE             d eps       ncg     rms          rms(c)
DAV:  38    -0.129336190525E+04    0.26112E-04   -0.44134E-05  7832   0.316E-02    0.312E-01
DAV:  39    -0.129336187664E+04    0.28607E-04   -0.74848E-05 10792   0.249E-02    0.246E-01
DAV:  40    -0.129336187464E+04    0.20072E-05   -0.18101E-05  7408   0.211E-02
   1 F= -.12933619E+04 E0= -.12932571E+04  d E =-.209451E+00

Electric field gradients (V/A^2)
---------------------------------------------------------------------
 ion       V_xx      V_yy      V_zz      V_xy      V_xz      V_yz
---------------------------------------------------------------------
   1      -3.138    -5.502     8.640     0.000     0.000    -0.000
   2      30.673   -52.025    21.352    -0.000     0.000     0.000
   3      -8.796     7.679     1.117     0.000    -0.000    -0.000
   4     -21.751   -21.751    43.502    -0.000    -0.000    -0.000
   5     -13.413    10.461     2.952     0.000    -0.000     0.000
   6     -15.662   -15.662    31.323     0.000    -0.000    -0.000
   7     -12.164    12.093     0.071     0.000    -0.000    -0.000
   8      -5.514    -5.514    11.027     0.000    -0.000     0.000
   9     -11.816    12.240    -0.423     0.000    -0.000     0.000
  10      -4.965    -3.422     8.388     0.000    -0.000    -0.000
  11       2.211     2.211    -4.421     0.000    -0.000    -0.000
  12      -7.130     0.691     6.439    -0.000    -0.000    -0.000
  13      30.385   -51.333    20.948     0.000    -0.000     0.000
  14     -51.333    30.385    20.948     0.000     0.000     0.000
  15      16.145    16.145   -32.289     0.000    -0.000     0.000
  16      -5.502    -3.138     8.640     0.000    -0.000    -0.000
  17      16.108    16.108   -32.216    -0.000     0.000    -0.000
  18     -52.025    30.673    21.352    -0.000    -0.000     0.000
  19      10.359    10.359   -20.717    -0.000     0.000    -0.000
  20       7.679    -8.796     1.117     0.000    -0.000    -0.000
  21       0.016     0.016    -0.033     0.000    -0.000    -0.000
  22      10.461   -13.413     2.952     0.000    -0.000    -0.000
  23      -4.347    -4.347     8.695    -0.000     0.000     0.000
  24      12.093   -12.164     0.071     0.000    -0.000    -0.000
  25      -1.593    -1.593     3.187     0.000    -0.000    -0.000
  26      12.240   -11.816    -0.423     0.000    -0.000    -0.000
  27       9.126     9.126   -18.252    -0.000    -0.000     0.000
  28      -3.422    -4.965     8.388     0.000    -0.000    -0.000
  29     -14.928   -14.928    29.856     0.000    -0.000    -0.000
  30       0.691    -7.130     6.439     0.000    -0.000    -0.000
  31       8.767     8.767   -17.535    -0.000    -0.000     0.000
  32      10.699    10.699   -21.397     0.000     0.000     0.000
  33     -18.229   -18.229    36.458    -0.000    -0.000    -0.000
  34     -18.230   -18.230    36.460    -0.000     0.000    -0.000
  35      10.592    10.592   -21.184     0.000    -0.000     0.000
  36       8.568     8.568   -17.136    -0.000    -0.000     0.000
  37       1.061     1.061    -2.123    -0.000    -0.000     0.000
  38       0.400     0.400    -0.799    -0.000    -0.000    -0.000
  39       0.677     0.677    -1.355     0.000    -0.000    -0.000
  40      16.927    16.927   -33.854    -0.000    -0.000     0.000
  41      16.594    16.594   -33.188    -0.000    -0.000    -0.000
  42       0.335     0.335    -0.670    -0.000     0.000     0.000
```

For an error bar it is repeated in LAK, on a 9×9×1 mesh of k-points. Its settings, its last cycles and its gradients are:

```
ENCUT = 600
LASPH = True
EDIFF = 8.4e-06
ISMEAR = 0
SIGMA = 0.1
METAGGA = LAK
LEFG = True

       N       E                     dE             d eps       ncg     rms          rms(c)
DAV:  58     0.940347772178E+03    0.32599E-05   -0.27040E-04 12088   0.725E-02    0.100E+00
DAV:  59     0.940347779330E+03    0.71521E-05   -0.13985E-04 12600   0.428E-02    0.310E-01
DAV:  60     0.940347771517E+03   -0.78135E-05   -0.37281E-05  8512   0.294E-02
   1 F= 0.94034777E+03 E0= 0.94044102E+03  d E =-.186488E+00

Electric field gradients (V/A^2)
---------------------------------------------------------------------
 ion       V_xx      V_yy      V_zz      V_xy      V_xz      V_yz
---------------------------------------------------------------------
   1      -4.840    -3.957     8.797    -0.000     0.000     0.000
   2      31.900   -53.157    21.257     0.000     0.000    -0.000
   3     -11.013     7.942     3.070     0.000    -0.000    -0.000
   4     -22.481   -22.481    44.961     0.000     0.000     0.000
   5     -16.130    11.314     4.815     0.000    -0.000    -0.000
   6     -16.890   -16.890    33.779     0.000     0.000     0.000
   7     -13.538    12.435     1.103     0.000    -0.000     0.000
   8      -6.304    -6.304    12.608     0.000    -0.000     0.000
   9     -14.616    14.547     0.069    -0.000    -0.000    -0.000
  10      -3.559    -5.150     8.709     0.000    -0.000    -0.000
  11       2.253     2.253    -4.506     0.000     0.000    -0.000
  12      -8.700     0.474     8.225     0.000    -0.000    -0.000
  13      31.725   -52.376    20.650     0.000    -0.000     0.000
  14     -52.376    31.725    20.650     0.000     0.000    -0.000
  15      16.908    16.908   -33.817     0.000     0.000     0.000
  16      -3.957    -4.840     8.797     0.000    -0.000    -0.000
  17      16.440    16.440   -32.881    -0.000     0.000    -0.000
  18     -53.157    31.900    21.257     0.000    -0.000     0.000
  19      10.086    10.086   -20.173     0.000     0.000    -0.000
  20       7.942   -11.013     3.070     0.000     0.000    -0.000
  21      -0.329    -0.329     0.657     0.000    -0.000     0.000
  22      11.314   -16.130     4.815     0.000     0.000    -0.000
  23      -4.876    -4.876     9.751    -0.000     0.000    -0.000
  24      12.435   -13.538     1.103     0.000    -0.000    -0.000
  25      -2.139    -2.139     4.278     0.000    -0.000     0.000
  26      14.547   -14.616     0.069     0.000     0.000    -0.000
  27       8.571     8.571   -17.142    -0.000    -0.000     0.000
  28      -5.150    -3.559     8.709     0.000    -0.000    -0.000
  29     -15.498   -15.498    30.997     0.000    -0.000    -0.000
  30       0.474    -8.700     8.225     0.000     0.000    -0.000
  31       6.930     6.930   -13.859    -0.000    -0.000    -0.000
  32      10.858    10.858   -21.717     0.000     0.000     0.000
  33     -14.873   -14.873    29.747    -0.000    -0.000    -0.000
  34     -15.143   -15.143    30.287    -0.000     0.000     0.000
  35      10.425    10.425   -20.851     0.000    -0.000     0.000
  36       6.565     6.565   -13.129    -0.000    -0.000     0.000
  37      -2.980    -2.980     5.959    -0.000    -0.000    -0.000
  38       0.386     0.386    -0.772     0.000     0.000     0.000
  39       1.623     1.623    -3.246     0.000     0.000     0.000
  40      22.364    22.364   -44.729     0.000    -0.000    -0.000
  41      22.040    22.040   -44.081    -0.000    -0.000     0.000
  42      -2.629    -2.629     5.258    -0.000     0.000    -0.000
```

At Re4, atom 40 of the table, the tensor's principal values are 16.93, 16.93 and -33.85 V/Å². As 1 V/Å² is 10²⁰ V/m², Vzz = -3.385×10²¹ V/m², and η = |1.693 − (1.693)|/3.385 = 0.00. Its coupling is C_Q = eQVzz/h = 0.02418 × (1940) × (-3.385) = -158.806 MHz.

| Site | Atoms | Vzz (10²¹ V/m²) | η |
| --- | --- | --- | --- |
| Mo1 | 2 | +0.864 ± 0.016 | 0.27 ± 0.17 |
| Mo2 | 2 | -5.202 ± 0.113 | 0.18 ± 0.02 |
| Mo3 | 2 | -0.880 ± 0.222 | 0.75 ± 0.30 |
| Mo4 | 1 | +4.350 ± 0.146 | 0.00 ± <0.01 |
| Mo5 | 2 | -1.341 ± 0.272 | 0.56 ± 0.16 |
| Mo6 | 1 | +3.132 ± 0.246 | 0.00 ± <0.01 |
| Mo7 | 2 | -1.216 ± 0.137 | 0.99 ± 0.15 |
| Mo8 | 1 | +1.103 ± 0.158 | 0.00 ± <0.01 |
| Mo9 | 2 | +1.224 ± 0.238 | 0.93 ± 0.06 |
| Mo10 | 2 | +0.839 ± 0.032 | 0.18 ± <0.01 |
| Mo11 | 1 | -0.442 ± 0.008 | 0.00 ± <0.01 |
| Mo12 | 2 | -0.713 ± 0.157 | 0.81 ± 0.08 |
| Mo13 | 2 | -5.133 ± 0.104 | 0.18 ± 0.03 |
| Mo14 | 1 | -3.229 ± 0.153 | 0.00 ± <0.01 |
| Mo15 | 1 | -3.222 ± 0.067 | 0.00 ± <0.01 |
| Mo16 | 1 | -2.072 ± 0.054 | 0.00 ± <0.01 |
| Mo17 | 1 | -0.003 ± 0.069 | none |
| Mo18 | 1 | +0.870 ± 0.106 | 0.00 ± <0.01 |
| Mo19 | 1 | +0.319 ± 0.109 | 0.00 ± <0.01 |
| Mo20 | 1 | -1.825 ± 0.111 | 0.00 ± <0.01 |
| Mo21 | 1 | +2.986 ± 0.114 | 0.00 ± <0.01 |
| Ba1 | 1 | -1.754 ± 0.368 | 0.00 ± <0.01 |
| Ba2 | 1 | -2.140 ± 0.032 | 0.00 ± <0.01 |
| Ba3 | 1 | +3.646 ± 0.671 | 0.00 ± <0.01 |
| Ba4 | 1 | +3.646 ± 0.617 | 0.00 ± <0.01 |
| Ba5 | 1 | -2.118 ± 0.033 | 0.00 ± <0.01 |
| Ba6 | 1 | -1.714 ± 0.401 | 0.00 ± <0.01 |
| Re1 | 1 | -0.212 ± 0.808 | 0.00 ± <0.01 |
| Re2 | 1 | -0.080 ± 0.003 | 0.00 ± <0.01 |
| Re3 | 1 | -0.136 ± 0.189 | 0.00 ± <0.01 |
| Re4 | 1 | -3.385 ± 1.088 | 0.00 ± <0.01 |
| Re5 | 1 | -3.319 ± 1.089 | 0.00 ± <0.01 |
| Re6 | 1 | -0.067 ± 0.593 | 0.00 ± <0.01 |

| Site | Nucleus | C_Q (MHz) | Lines with no applied or hyperfine field (MHz) |
| --- | --- | --- | --- |
| Mo1 | ⁹⁵Mo | -0.460 ± 0.008 | 0.074, 0.136 |
| Mo2 | ⁹⁵Mo | +2.77 ± 0.06 | 0.43, 0.82 |
| Mo3 | ⁹⁵Mo | +0.468 ± 0.118 | 0.104, 0.129 |
| Mo4 | ⁹⁵Mo | -2.31 ± 0.08 | 0.35, 0.69 |
| Mo5 | ⁹⁵Mo | +0.714 ± 0.145 | 0.139, 0.203 |
| Mo6 | ⁹⁵Mo | -1.67 ± 0.13 | 0.25, 0.50 |
| Mo7 | ⁹⁵Mo | +0.647 ± 0.073 | 0.170, 0.172 |
| Mo8 | ⁹⁵Mo | -0.587 ± 0.084 | 0.088, 0.176 |
| Mo9 | ⁹⁵Mo | -0.651 ± 0.126 | 0.165, 0.174 |
| Mo10 | ⁹⁵Mo | -0.446 ± 0.017 | 0.069, 0.133 |
| Mo11 | ⁹⁵Mo | +0.235 ± 0.005 | 0.035, 0.071 |
| Mo12 | ⁹⁵Mo | +0.379 ± 0.084 | 0.088, 0.104 |
| Mo13 | ⁹⁵Mo | +2.73 ± 0.06 | 0.42, 0.81 |
| Mo14 | ⁹⁵Mo | +1.72 ± 0.08 | 0.26, 0.52 |
| Mo15 | ⁹⁵Mo | +1.71 ± 0.04 | 0.26, 0.51 |
| Mo16 | ⁹⁵Mo | +1.10 ± 0.03 | 0.17, 0.33 |
| Mo18 | ⁹⁵Mo | -0.463 ± 0.056 | 0.069, 0.139 |
| Mo19 | ⁹⁵Mo | -0.170 ± 0.058 | 0.025, 0.051 |
| Mo20 | ⁹⁵Mo | +0.971 ± 0.059 | 0.146, 0.291 |
| Mo21 | ⁹⁵Mo | -1.59 ± 0.06 | 0.24, 0.48 |
| Ba1 | ¹³⁷Ba | -10.01 ± 2.10 | 5.00 |
| Ba2 | ¹³⁷Ba | -12.21 ± 0.18 | 6.11 |
| Ba3 | ¹³⁷Ba | +20.80 ± 3.83 | 10.40 |
| Ba4 | ¹³⁷Ba | +20.81 ± 3.52 | 10.40 |
| Ba5 | ¹³⁷Ba | -12.09 ± 0.19 | 6.04 |
| Ba6 | ¹³⁷Ba | -9.78 ± 2.29 | 4.89 |
| Re1 | ¹⁸⁷Re | -9.96 ± 37.91 | 1.49, 2.99 |
| Re2 | ¹⁸⁷Re | -3.75 ± 0.13 | 0.56, 1.12 |
| Re3 | ¹⁸⁷Re | -6.36 ± 8.87 | 0.95, 1.91 |
| Re4 | ¹⁸⁷Re | -158.8 ± 51.0 | 23.8, 47.6 |
| Re5 | ¹⁸⁷Re | -155.7 ± 51.1 | 23.4, 46.7 |
| Re6 | ¹⁸⁷Re | -3.14 ± 27.81 | 0.47, 0.94 |

## BaReMo5, polymorph F1, ordering F1-345

Within 0.02 Å its space group is Pmm2, and its cell of 42 atoms has these vectors in Å, which fix x, y and z: a₁ = (4.4187, 0.0000, 0.0007); a₂ = (0.0000, 4.4176, 0.0000); a₃ = (-0.0105, 0.0000, 47.0014). Each atom's number in VASP's tables for this cell (a supercell has its own), its site and its fractional coordinates are:

```
  1 Mo1   0.00004 0.50000 0.81051
  2 Mo2   0.00009 0.50000 0.87729
  3 Mo3   0.49997 0.50000 0.71068
  4 Mo4   0.99999 0.50000 0.74367
  5 Mo5   0.50002 0.50000 0.77794
  6 Mo6   0.99988 0.50000 0.60942
  7 Mo7   0.49991 0.50000 0.64355
  8 Mo8   0.99993 0.50000 0.67658
  9 Mo9   0.49979 0.50000 0.50949
 10 Mo10  0.99982 0.50000 0.54257
 11 Mo11  0.99970 0.50000 0.40867
 12 Mo12  0.49973 0.50000 0.44290
 13 Mo13  0.49965 0.00000 0.34146
 14 Mo14  0.99965 0.50000 0.34152
 15 Mo15  0.49967 0.50000 0.37655
 16 Mo16  0.50004 0.00000 0.81051
 17 Mo17  0.00007 0.00000 0.84297
 18 Mo18  0.50009 0.00000 0.87730
 19 Mo19  0.99996 0.00000 0.70977
 20 Mo20  0.49999 0.00000 0.74371
 21 Mo21  0.49988 0.00000 0.60954
 22 Mo22  0.99991 0.00000 0.64285
 23 Mo23  0.49994 0.00000 0.67658
 24 Mo24  0.99979 0.00000 0.50856
 25 Mo25  0.49982 0.00000 0.54252
 26 Mo26  0.99985 0.00000 0.57567
 27 Mo27  0.49970 0.00000 0.40872
 28 Mo28  0.99973 0.00000 0.44146
 29 Mo29  0.49976 0.00000 0.47560
 30 Mo30  0.00010 0.00000 0.90672
 31 Ba1   0.00004 0.00000 0.00602
 32 Ba2   0.99976 0.00000 0.14614
 33 Ba3   0.99961 0.00000 0.28020
 34 Ba4   0.50010 0.50000 0.93953
 35 Ba5   0.49990 0.50000 0.07565
 36 Ba6   0.49971 0.50000 0.21529
 37 Re1   0.50007 0.50000 0.84575
 38 Re2   0.49985 0.50000 0.57624
 39 Re3   0.99976 0.50000 0.47561
 40 Re4   0.00002 0.00000 0.77646
 41 Re5   0.49963 0.50000 0.31450
 42 Re6   0.99967 0.00000 0.37351
```

| Site | Atoms in the cell | Neighbours (within 1.2 times either atom's nearest, as they are or scaled by covalent radii, with no atom but hydrogen between; a cation among anions lists only those) |
| --- | --- | --- |
| Mo1 | 1 | 4 Mo at 2.68 Å; 4 Re at 2.73–2.76 Å; 6 Mo at 3.12–3.14 Å |
| Mo2 | 1 | 4 Mo at 2.61–2.74 Å; 2 Re at 2.66 Å; 5 Mo at 3.12–3.14 Å; 2 Ba at 3.67 Å |
| Mo3 | 1 | 8 Mo at 2.70–2.73 Å; 6 Mo at 3.12–3.16 Å |
| Mo4 | 1 | 2 Re at 2.69 Å; 6 Mo at 2.70–2.73 Å; 6 Mo at 3.12–3.15 Å |
| Mo5 | 1 | 8 Mo at 2.69–2.73 Å; 5 Re at 3.12–3.19 Å; 1 Mo at 3.16 Å |
| Mo6 | 1 | 2 Re at 2.70 Å; 6 Mo at 2.71–2.73 Å; 6 Mo at 3.12–3.16 Å |
| Mo7 | 1 | 8 Mo at 2.70–2.73 Å; 5 Mo at 3.12–3.16 Å; 1 Re at 3.16 Å |
| Mo8 | 1 | 8 Mo at 2.70–2.73 Å; 6 Mo at 3.12–3.16 Å |
| Mo9 | 1 | 6 Mo at 2.70–2.72 Å; 2 Re at 2.72 Å; 5 Mo at 3.12–3.13 Å; 1 Re at 3.14 Å |
| Mo10 | 1 | 6 Mo at 2.70–2.73 Å; 2 Re at 2.72 Å; 5 Mo at 3.12–3.14 Å; 1 Re at 3.15 Å |
| Mo11 | 1 | 6 Mo at 2.68–2.73 Å; 2 Re at 2.76 Å; 5 Mo at 3.12–3.16 Å; 1 Re at 3.15 Å |
| Mo12 | 1 | 6 Mo at 2.69–2.73 Å; 2 Re at 2.69 Å; 6 Mo at 3.12–3.13 Å |
| Mo13 | 1 | 4 Re at 2.55–2.67 Å; 2 Mo at 2.76 Å; 1 Mo at 3.16 Å; 2 Ba at 3.63 Å |
| Mo14 | 1 | 4 Re at 2.55–2.67 Å; 2 Mo at 2.76 Å; 1 Mo at 3.16 Å; 2 Ba at 3.63 Å |
| Mo15 | 1 | 8 Mo at 2.68–2.76 Å; 5 Re at 2.92–3.13 Å; 1 Mo at 3.12 Å |
| Mo16 | 1 | 4 Mo at 2.68 Å; 4 Re at 2.73–2.76 Å; 6 Mo at 3.12–3.14 Å |
| Mo17 | 1 | 9 Mo at 2.68–3.00 Å; 5 Re at 3.13 Å |
| Mo18 | 1 | 4 Mo at 2.61–2.74 Å; 2 Re at 2.66 Å; 5 Mo at 3.12–3.14 Å; 2 Ba at 3.67 Å |
| Mo19 | 1 | 8 Mo at 2.70–2.73 Å; 5 Mo at 3.12–3.15 Å; 1 Re at 3.13 Å |
| Mo20 | 1 | 2 Re at 2.69 Å; 6 Mo at 2.70–2.73 Å; 6 Mo at 3.12–3.16 Å |
| Mo21 | 1 | 2 Re at 2.71 Å; 6 Mo at 2.71–2.73 Å; 6 Mo at 3.12–3.15 Å |
| Mo22 | 1 | 8 Mo at 2.71–2.72 Å; 6 Mo at 3.12–3.16 Å |
| Mo23 | 1 | 8 Mo at 2.70–2.73 Å; 6 Mo at 3.12–3.16 Å |
| Mo24 | 1 | 2 Re at 2.70 Å; 6 Mo at 2.70–2.73 Å; 6 Mo at 3.12–3.15 Å |
| Mo25 | 1 | 6 Mo at 2.70–2.73 Å; 2 Re at 2.72 Å; 6 Mo at 3.12–3.15 Å |
| Mo26 | 1 | 8 Mo at 2.70–2.72 Å; 4 Re at 3.12 Å; 2 Mo at 3.15 Å |
| Mo27 | 1 | 6 Mo at 2.68–2.73 Å; 2 Re at 2.76 Å; 6 Mo at 3.12–3.16 Å |
| Mo28 | 1 | 6 Mo at 2.69–2.73 Å; 2 Re at 2.73 Å; 5 Mo at 3.12–3.15 Å; 1 Re at 3.19 Å |
| Mo29 | 1 | 8 Mo at 2.69–2.73 Å; 4 Re at 3.12 Å; 2 Mo at 3.14 Å |
| Mo30 | 1 | 4 Mo at 2.61 Å; 1 Mo at 3.00 Å; 4 Ba at 3.48 Å; 1 Ba at 4.67 Å |
| Ba1 | 1 | 12 Ba at 4.42–4.52 Å; 1 Mo at 4.67 Å |
| Ba2 | 1 | 12 Ba at 4.42–4.55 Å |
| Ba3 | 1 | 4 Re at 3.52 Å; 4 Mo at 3.63 Å; 8 Ba at 4.37–4.42 Å |
| Ba4 | 1 | 8 Mo at 3.48–3.67 Å; 8 Ba at 4.42 Å |
| Ba5 | 1 | 12 Ba at 4.42–4.55 Å |
| Ba6 | 1 | 12 Ba at 4.37–4.51 Å; 1 Re at 4.66 Å |
| Re1 | 1 | 8 Mo at 2.66–2.76 Å; 5 Mo at 3.13–3.19 Å |
| Re2 | 1 | 8 Mo at 2.70–2.72 Å; 6 Mo at 3.12–3.16 Å |
| Re3 | 1 | 8 Mo at 2.69–2.73 Å; 6 Mo at 3.12–3.15 Å |
| Re4 | 1 | 8 Mo at 2.69–2.73 Å; 6 Mo at 3.12–3.13 Å |
| Re5 | 1 | 4 Mo at 2.55 Å; 1 Mo at 2.92 Å; 4 Ba at 3.52 Å; 1 Ba at 4.66 Å |
| Re6 | 1 | 8 Mo at 2.67–2.76 Å; 5 Mo at 3.13–3.19 Å |

The main run is in r²SCAN, on a 9×9×1 mesh of k-points. Its settings, its last cycles and its gradients are:

```
ENCUT = 600
LASPH = True
EDIFF = 8.4e-06
ISMEAR = 0
SIGMA = 0.1
METAGGA = R2SCAN
LEFG = True

       N       E                     dE             d eps       ncg     rms          rms(c)
DAV:  76    -0.129320471974E+04    0.17743E-04   -0.68473E-05 14424   0.283E-02    0.106E-01
DAV:  77    -0.129320471015E+04    0.95913E-05   -0.80589E-05 17576   0.267E-02    0.941E-02
DAV:  78    -0.129320471007E+04    0.82189E-07   -0.28358E-05 13128   0.226E-02
   1 F= -.12932047E+04 E0= -.12931027E+04  d E =-.204060E+00

Electric field gradients (V/A^2)
---------------------------------------------------------------------
 ion       V_xx      V_yy      V_zz      V_xy      V_xz      V_yz
---------------------------------------------------------------------
   1       7.685   -14.329     6.644     0.000    -0.001    -0.000
   2       7.095   -38.607    31.512    -0.000    -0.001    -0.000
   3      -1.568    -1.594     3.162    -0.000    -0.004     0.000
   4      13.142   -16.365     3.223    -0.000     0.001     0.000
   5      -1.989    -1.513     3.502     0.000    -0.001     0.000
   6     -11.416    11.306     0.110    -0.000     0.001    -0.000
   7     -11.731    -9.329    21.060    -0.000    -0.007    -0.000
   8      -2.889    -0.703     3.592     0.000    -0.002    -0.000
   9     -19.114     5.751    13.363     0.000    -0.003    -0.000
  10     -19.592     4.896    14.696    -0.000    -0.006    -0.000
  11      -8.732   -11.024    19.756    -0.000    -0.009     0.000
  12      -8.673    15.188    -6.515     0.000    -0.002     0.000
  13      30.753   -50.787    20.034     0.000     0.001    -0.000
  14     -49.386    32.564    16.822    -0.000    -0.002     0.000
  15      14.688    14.788   -29.476     0.000     0.007    -0.000
  16     -14.619     7.603     7.016    -0.000    -0.005     0.000
  17      11.073    11.291   -22.364     0.000     0.008     0.000
  18     -39.237     7.324    31.912    -0.000    -0.002    -0.000
  19      -8.868    -7.704    16.572    -0.000    -0.005     0.000
  20     -16.685    13.900     2.785    -0.000    -0.004    -0.000
  21       9.682   -12.557     2.875    -0.000    -0.008     0.000
  22      -2.625    -3.649     6.274    -0.000    -0.003     0.000
  23      -1.113    -2.707     3.820    -0.000    -0.003    -0.000
  24      10.220   -12.382     2.162    -0.000     0.001     0.000
  25       9.583   -13.693     4.110     0.000    -0.004     0.000
  26       7.762     7.260   -15.022    -0.000    -0.018    -0.000
  27      -5.355    -5.982    11.337    -0.000    -0.001     0.000
  28      -2.069   -27.125    29.194    -0.000    -0.005    -0.000
  29      12.129     4.021   -16.150    -0.000     0.002     0.000
  30      17.573    17.720   -35.294    -0.000     0.051    -0.000
  31      12.581    12.659   -25.239    -0.000     0.102     0.000
  32       9.999    10.169   -20.168    -0.000     0.100     0.000
  33     -17.249   -16.895    34.144     0.000     0.052     0.000
  34       4.895     5.019    -9.914     0.000     0.057    -0.000
  35      10.846    11.076   -21.922    -0.000     0.124    -0.000
  36       7.648     7.825   -15.473    -0.000     0.085    -0.000
  37      -6.065    -5.797    11.862     0.000    -0.004     0.000
  38      -2.627    -2.365     4.992    -0.000    -0.002    -0.000
  39     -19.631     5.161    14.469    -0.000    -0.010    -0.000
  40       2.757     2.930    -5.687    -0.000    -0.004     0.000
  41       9.692    10.572   -20.264    -0.000     0.094    -0.000
  42      -3.008    -1.266     4.273    -0.000    -0.004    -0.000
```

For an error bar it is repeated in LAK, on a 9×9×1 mesh of k-points. Its settings, its last cycles and its gradients are:

```
ENCUT = 600
LASPH = True
EDIFF = 1.26e-05
ISMEAR = 0
SIGMA = 0.1
METAGGA = LAK
LEFG = True

       N       E                     dE             d eps       ncg     rms          rms(c)
DAV:   3     0.940430241382E+03    0.12046E-05   -0.86331E-05 15090   0.273E-02    0.184E-01
DAV:   4     0.940430234004E+03   -0.73772E-05   -0.11022E-04 16935   0.339E-02    0.821E-02
DAV:   5     0.940430237261E+03    0.32566E-05   -0.35909E-05 12960   0.287E-02
   1 F= 0.94043024E+03 E0= 0.94051932E+03  d E =-.178161E+00

Electric field gradients (V/A^2)
---------------------------------------------------------------------
 ion       V_xx      V_yy      V_zz      V_xy      V_xz      V_yz
---------------------------------------------------------------------
   1       7.453   -14.805     7.352     0.000     0.000    -0.000
   2       6.543   -42.309    35.766    -0.000    -0.002    -0.000
   3      -1.359    -1.715     3.074     0.000    -0.004    -0.000
   4      14.357   -18.724     4.367    -0.000    -0.001    -0.000
   5      -1.358    -0.931     2.289     0.000     0.001     0.000
   6     -13.979    11.517     2.462    -0.000    -0.002    -0.000
   7     -12.328    -9.926    22.254    -0.000    -0.008    -0.000
   8      -3.010    -1.701     4.711     0.000    -0.002    -0.000
   9     -21.460     6.684    14.775     0.000    -0.002    -0.000
  10     -22.473     6.570    15.902     0.000    -0.007     0.000
  11      -7.491   -12.815    20.306    -0.000    -0.009     0.000
  12      -9.997    16.768    -6.771     0.000     0.001    -0.000
  13      31.974   -52.126    20.152     0.000    -0.001     0.000
  14     -50.136    33.953    16.184    -0.000     0.010    -0.000
  15      15.261    15.382   -30.643     0.000     0.007     0.000
  16     -14.957     7.282     7.675    -0.000    -0.006     0.000
  17      11.900    12.101   -24.002     0.000     0.010     0.000
  18     -42.921     6.804    36.117     0.000    -0.003    -0.000
  19      -9.782    -8.598    18.379     0.000    -0.007    -0.000
  20     -18.848    14.844     4.003     0.000    -0.004    -0.000
  21       9.912   -15.240     5.328     0.000     0.003    -0.000
  22      -2.672    -3.662     6.334     0.000    -0.005     0.000
  23      -2.115    -2.908     5.022    -0.000    -0.004    -0.000
  24      11.821   -14.270     2.449     0.000    -0.002     0.000
  25      11.700   -16.568     4.868    -0.000     0.001    -0.000
  26       7.637     7.115   -14.752    -0.000     0.003     0.000
  27      -7.141    -4.431    11.572    -0.000    -0.004     0.000
  28      -0.292   -29.463    29.755    -0.000    -0.002    -0.000
  29      12.593     3.386   -15.979    -0.000     0.002    -0.000
  30      24.374    24.476   -48.850     0.000     0.075    -0.000
  31      10.229    10.407   -20.636    -0.000     0.109    -0.000
  32       8.916     9.098   -18.013    -0.000     0.109     0.000
  33     -14.356   -14.382    28.737     0.000     0.057    -0.000
  34       6.536     6.675   -13.211     0.000     0.060    -0.000
  35       9.459     9.755   -19.214     0.000     0.137    -0.000
  36       5.449     5.732   -11.181    -0.000     0.090     0.000
  37      -8.485    -8.348    16.833     0.000     0.000     0.000
  38      -1.080    -1.718     2.798    -0.000    -0.002    -0.000
  39     -20.469     5.408    15.061    -0.000     0.001    -0.000
  40       5.029     4.482    -9.511     0.000     0.002     0.000
  41      13.118    15.672   -28.790    -0.000     0.112     0.000
  42      -6.523    -4.717    11.240     0.000    -0.005    -0.000
```

At Re5, atom 41 of the table, the tensor's principal values are 9.69, 10.57 and -20.26 V/Å². As 1 V/Å² is 10²⁰ V/m², Vzz = -2.026×10²¹ V/m², and η = |0.969 − (1.057)|/2.026 = 0.04. Its coupling is C_Q = eQVzz/h = 0.02418 × (1940) × (-2.026) = -95.058 MHz.

| Site | Atoms | Vzz (10²¹ V/m²) | η |
| --- | --- | --- | --- |
| Mo1 | 1 | -1.433 ± 0.048 | 0.07 ± 0.07 |
| Mo2 | 1 | -3.861 ± 0.370 | 0.63 ± 0.06 |
| Mo3 | 1 | +0.316 ± 0.009 | 0.01 ± 0.11 |
| Mo4 | 1 | -1.637 ± 0.236 | 0.61 ± 0.07 |
| Mo5 | 1 | +0.350 ± 0.121 | 0.14 ± 0.05 |
| Mo6 | 1 | -1.142 ± 0.256 | 0.98 ± 0.33 |
| Mo7 | 1 | +2.106 ± 0.119 | 0.11 ± 0.01 |
| Mo8 | 1 | +0.359 ± 0.112 | 0.61 ± 0.33 |
| Mo9 | 1 | -1.911 ± 0.235 | 0.40 ± 0.02 |
| Mo10 | 1 | -1.959 ± 0.288 | 0.50 ± 0.08 |
| Mo11 | 1 | +1.976 ± 0.055 | 0.12 ± 0.15 |
| Mo12 | 1 | +1.519 ± 0.158 | 0.14 ± 0.05 |
| Mo13 | 1 | -5.079 ± 0.134 | 0.21 ± 0.02 |
| Mo14 | 1 | -4.939 ± 0.075 | 0.32 ± 0.04 |
| Mo15 | 1 | -2.948 ± 0.117 | 0.00 ± <0.01 |
| Mo16 | 1 | -1.462 ± 0.034 | 0.04 ± 0.01 |
| Mo17 | 1 | -2.236 ± 0.164 | 0.01 ± <0.01 |
| Mo18 | 1 | -3.924 ± 0.368 | 0.63 ± 0.06 |
| Mo19 | 1 | +1.657 ± 0.181 | 0.07 ± 0.01 |
| Mo20 | 1 | -1.669 ± 0.216 | 0.67 ± 0.09 |
| Mo21 | 1 | -1.256 ± 0.268 | 0.54 ± 0.24 |
| Mo22 | 1 | +0.627 ± 0.006 | 0.16 ± 0.01 |
| Mo23 | 1 | +0.382 ± 0.120 | 0.42 ± 0.26 |
| Mo24 | 1 | -1.238 ± 0.189 | 0.65 ± 0.01 |
| Mo25 | 1 | -1.369 ± 0.287 | 0.40 ± 0.01 |
| Mo26 | 1 | -1.502 ± 0.027 | 0.03 ± <0.01 |
| Mo27 | 1 | +1.134 ± 0.024 | 0.06 ± 0.18 |
| Mo28 | 1 | +2.919 ± 0.056 | 0.86 ± 0.12 |
| Mo29 | 1 | -1.615 ± 0.017 | 0.50 ± 0.07 |
| Mo30 | 1 | -3.529 ± 1.356 | 0.00 ± <0.01 |
| Ba1 | 1 | -2.524 ± 0.460 | 0.00 ± 0.01 |
| Ba2 | 1 | -2.017 ± 0.215 | 0.01 ± <0.01 |
| Ba3 | 1 | +3.414 ± 0.541 | 0.01 ± 0.01 |
| Ba4 | 1 | -0.991 ± 0.330 | 0.01 ± <0.01 |
| Ba5 | 1 | -2.192 ± 0.271 | 0.01 ± <0.01 |
| Ba6 | 1 | -1.547 ± 0.429 | 0.01 ± 0.01 |
| Re1 | 1 | +1.186 ± 0.497 | 0.02 ± 0.01 |
| Re2 | 1 | +0.499 ± 0.219 | 0.05 ± 0.18 |
| Re3 | 1 | -1.963 ± 0.084 | 0.47 ± <0.01 |
| Re4 | 1 | -0.569 ± 0.382 | 0.03 ± 0.03 |
| Re5 | 1 | -2.026 ± 0.853 | 0.04 ± 0.05 |
| Re6 | 1 | +0.427 ± 0.697 | 0.41 ± 0.25 |

Further known sources of error: the PAW files or their frozen cores.
